# A search for hops corrected by DFT for F1-1: Lu6GeAu

Its self-consistent runs, the preliminary ones and those for corrections included. Energies and band edges depend on the cutoff and k-points, and different programs and functionals share no zero
| Program | Functional | Cutoff (eV) | Cell | Å³/atom | k-points | Energy (eV) | Largest force (eV/Å) |
| --- | --- | --- | --- | --- | --- | --- | --- |
| VASP | r2scan+rvv10 | 500 | Lu47Au8Ge8 | 26.085 | 14 | −2285.61199 | 0.2927 |
| VASP | r2scan+rvv10 | 500 | Lu47Au8Ge8 | 26.085 | 14 | −2285.67903 | 0.2142 |
| VASP | r2scan+rvv10 | 500 | Lu47Au8Ge8 | 26.085 | 14 | −2285.72009 | 0.0667 |
| VASP | r2scan+rvv10 | 500 | Lu47Au8Ge8 | 26.085 | 19 | −2285.80347 | 0.6817 |
| VASP | r2scan+rvv10 | 500 | Lu47Au8Ge8 | 26.085 | 19 | −2285.95391 | 0.1555 |
| VASP | r2scan+rvv10 | 500 | Lu47Au8Ge8 | 26.085 | 19 | −2285.97541 | 0.0988 |
| VASP | r2scan+rvv10 | 500 | Lu47Au8Ge8 | 26.085 | 19 | −2285.62381 | 0.6481 |
| VASP | r2scan+rvv10 | 500 | Lu47Au8Ge8 | 26.085 | 19 | −2285.90899 | 0.2031 |
| VASP | r2scan+rvv10 | 500 | Lu47Au8Ge8 | 26.085 | 19 | −2285.95429 | 0.2161 |
| VASP | r2scan+rvv10 | 500 | Lu47Au8Ge8 | 26.085 | 19 | −2285.97444 | 0.1356 |
| VASP | r2scan+rvv10 | 500 | Lu47Au8Ge8 | 26.085 | 14 | −2285.71156 | 0.3258 |
| VASP | r2scan+rvv10 | 500 | Lu47Au8Ge8 | 26.085 | 14 | −2285.83888 | 0.2328 |
| VASP | r2scan+rvv10 | 500 | Lu47Au8Ge8 | 26.085 | 14 | −2285.91471 | 0.0705 |
| VASP | r2scan+rvv10 | 500 | Lu47Au8Ge8 | 26.085 | 19 | −2284.63007 | 0.8538 |
| VASP | r2scan+rvv10 | 500 | Lu47Au8Ge8 | 26.085 | 19 | −2284.97926 | 0.2037 |
| VASP | r2scan+rvv10 | 500 | Lu47Au8Ge8 | 26.085 | 19 | −2285.00665 | 0.2291 |
| VASP | r2scan+rvv10 | 500 | Lu47Au8Ge8 | 26.085 | 19 | −2285.05214 | 0.0513 |
| VASP | r2scan+rvv10 | 500 | Lu47Au8Ge8 | 26.085 | 19 | −2285.06758 | 0.1174 |
| VASP | r2scan+rvv10 | 500 | Lu47Au8Ge8 | 26.085 | 19 | −2284.94883 | 0.4205 |
| VASP | r2scan+rvv10 | 500 | Lu47Au8Ge8 | 26.085 | 19 | −2285.11391 | 0.2328 |
| VASP | r2scan+rvv10 | 500 | Lu47Au8Ge8 | 26.085 | 19 | −2285.15013 | 0.1156 |
| VASP | r2scan+rvv10 | 500 | Lu47Au8Ge8 | 26.085 | 19 | −2285.14586 | 0.2362 |
| VASP | r2scan+rvv10 | 500 | Lu47Au8Ge8 | 26.085 | 19 | −2285.03471 | 0.8061 |
| VASP | r2scan+rvv10 | 500 | Lu47Au8Ge8 | 26.085 | 19 | −2285.34425 | 0.3366 |
| VASP | r2scan+rvv10 | 500 | Lu47Au8Ge8 | 26.085 | 19 | −2285.39004 | 0.1792 |
| VASP | r2scan+rvv10 | 500 | Lu47Au8Ge8 | 26.085 | 19 | −2285.41082 | 0.0576 |
